# A search for the first reaction for F1-1: BaSrHgPbO4

Its self-consistent runs, the preliminary ones and those for corrections included. Energies and band edges depend on the cutoff and k-points, and different programs and functionals share no zero
| Program | Functional | Cutoff (eV) | Cell | Å³/atom | k-points | Energy (eV) | Pressure (GPa) | Largest force (eV/Å) |
| --- | --- | --- | --- | --- | --- | --- | --- | --- |
| VASP | r2scan+rvv10 (spin) | 500 | Ba2Pb1O4 | 17.839 | 9 | −149.28579 |  | 0.1005 |
| VASP | r2scan+rvv10 | 600 | Ba2Pb1O4 | 17.578 | 8 | −149.29722 | 0.024 | 0.0117 |
| VASP | r2scan+rvv10 | 600 | Ba2Pb1O4 | 17.578 | 20 | −149.29986 | 0.033 | 0.0141 |
| VASP | r2scan+rvv10 (spin) | 500 | Sr4Pb2O8 | 15.705 | 12 | −268.10270 |  | 0.0444 |
| VASP | r2scan+rvv10 | 600 | Sr4Pb2O8 | 15.523 | 8 | −268.10927 | −0.017 | 0.0039 |
| VASP | r2scan+rvv10 | 600 | Sr4Pb2O8 | 15.523 | 30 | −268.11387 | 0.020 | 0.0048 |
| VASP | r2scan+rvv10 | 600 | O1H2 | 650.000 | 1 | −15.06425 | −0.002 | 0.0013 |
| VASP | r2scan+rvv10 | 600 | O1H2 | 650.000 | 1 | −15.06427 | −0.002 | 0.0012 |
| VASP | r2scan+rvv10 (spin) | 500 | H24O12 | 7.553 | 6 | −189.25167 |  | 0.1471 |
| VASP | r2scan+rvv10 | 600 | H24O12 | 7.623 | 6 | −189.36414 | 0.038 | 0.0126 |
| VASP | r2scan+rvv10 | 600 | H24O12 | 7.623 | 16 | −189.36403 | −0.232 | 0.0126 |
| VASP | r2scan+rvv10 (spin) | 500 | H24O12 | 7.799 | 6 | −189.14530 |  | 0.1302 |
| VASP | r2scan+rvv10 | 600 | H24O12 | 7.701 | 6 | −189.29033 | 0.054 | 0.0072 |
| VASP | r2scan+rvv10 | 600 | H24O12 | 7.701 | 18 | −189.29000 | −0.189 | 0.0077 |
| VASP | r2scan+rvv10 (spin) | 500 | H8O4 | 6.227 | 12 | −63.04217 |  | 0.1829 |
| VASP | r2scan+rvv10 | 600 | H8O4 | 6.065 | 12 | −63.09342 | 0.128 | 0.0228 |
| VASP | r2scan+rvv10 | 600 | H8O4 | 6.065 | 40 | −63.09322 | −0.156 | 0.0229 |
| VASP | r2scan+rvv10 (spin) | 500 | Ba8H16O16 | 12.499 | 6 | −444.76373 |  | 0.1726 |
| VASP | r2scan+rvv10 | 600 | Ba8H16O16 | 12.149 | 5 | −444.94938 | 0.033 | 0.0360 |
| VASP | r2scan+rvv10 | 600 | Ba8H16O16 | 12.149 | 20 | −444.95123 | −0.056 | 0.0372 |
| VASP | r2scan+rvv10 (spin) | 500 | Ba2Pb2O6 | 15.855 | 8 | −220.21707 |  | 0.0173 |
| VASP | r2scan+rvv10 | 600 | Ba2Pb2O6 | 15.652 | 8 | −220.22724 | 0.029 | 0.0036 |
| VASP | r2scan+rvv10 | 600 | Ba2Pb2O6 | 15.652 | 27 | −220.23679 | 0.024 | 0.0059 |
| VASP | r2scan+rvv10 (spin) | 500 | Ba2Pb6O8 | 21.251 | 6 | −461.51691 |  | 0.1113 |
| VASP | r2scan+rvv10 | 600 | Ba2Pb6O8 | 20.364 | 4 | −461.57258 | 0.030 | 0.0054 |
| VASP | r2scan+rvv10 | 600 | Ba2Pb6O8 | 20.364 | 12 | −461.59064 | 0.006 | 0.0094 |
| VASP | r2scan+rvv10 (spin) | 500 | Sr4H8O8 | 11.657 | 10 | −191.72966 |  | 0.1626 |
| VASP | r2scan+rvv10 | 600 | Sr4H8O8 | 11.384 | 6 | −191.81208 | 0.023 | 0.0250 |
| VASP | r2scan+rvv10 | 600 | Sr4H8O8 | 11.384 | 28 | −191.81342 | −0.084 | 0.0250 |
| VASP | r2scan+rvv10 (spin) | 500 | Sr1Hg1O2 | 20.309 | 10 | −87.27062 |  | 0.0462 |
| VASP | r2scan+rvv10 | 600 | Sr1Hg1O2 | 19.887 | 8 | −87.28495 | 0.072 | 0.0014 |
| VASP | r2scan+rvv10 | 600 | Sr1Hg1O2 | 19.887 | 35 | −87.28610 | 0.048 | 0.0017 |
| VASP | r2scan+rvv10 (spin) | 500 | Ba2Pb2O6 | 15.847 | 10 | −220.20980 |  | 0.0845 |
| VASP | r2scan+rvv10 | 600 | Ba2Pb2O6 | 15.645 | 10 | −220.22700 | 0.069 | 0.0088 |
| VASP | r2scan+rvv10 | 600 | Ba2Pb2O6 | 15.645 | 39 | −220.23653 | 0.076 | 0.0135 |
| VASP | r2scan+rvv10 (spin) | 500 | Ba2Pb2O6 | 15.795 | 6 | −220.20605 |  | 0.0084 |
| VASP | r2scan+rvv10 | 600 | Ba2Pb2O6 | 15.629 | 6 | −220.21441 | 0.002 | 0.0016 |
| VASP | r2scan+rvv10 | 600 | Ba2Pb2O6 | 15.629 | 18 | −220.22727 | −0.014 | 0.0047 |
| VASP | r2scan+rvv10 (spin) | 500 | Ba6Pb4O14 | 17.016 | 6 | −518.83540 |  | 0.1139 |
| VASP | r2scan+rvv10 | 600 | Ba6Pb4O14 | 16.775 | 6 | −518.87009 | 0.028 | 0.0116 |
| VASP | r2scan+rvv10 | 600 | Ba6Pb4O14 | 16.775 | 18 | −518.87714 | 0.028 | 0.0124 |
